# Tests for magnetic moments: LiCrGaCuCl6

The nominal charges in LiCrGaCuCl6 are Li +1, Cr +3, Ga +1, Cu +1 and Cl -1.

Our DFT code, spin-polarised r²SCAN+U with U in eV of Cr 2.8, polymorph S7 (state S2), seeded moments: free atoms (some lines and columns)
Crystal: 20 atoms, lattice volume = 449.103 Å³
Starting moments: Σ|m| = 6 μB on 2 of 20 sites
SCF iter   1: F=-40993.329687 eV  dr2=6.61e1  M=8.649 μB ∫|m|=9.492 μB
SCF iter   2: F=-41038.398338 eV  dr2=1.19e1  M=8.000 μB ∫|m|=8.748 μB
SCF iter   7: F=-41045.317777 eV  dr2=1.76e-2  M=8.000 μB ∫|m|=8.406 μB
SCF iter  13: F=-41045.322981 eV  dr2=1.02e-5  M=8.000 μB ∫|m|=8.405 μB
SCF converged after 13 iterations
Magnetization: 8.0000 μB (95.0000 up, 87.0000 down)
Absolute magnetization: 8.4031 μB (∫|ρ↑−ρ↓|, with the PAW one-centre terms)
E sigma→0 (E₀):  -41045.322981 eV

Our DFT code, spin-polarised r²SCAN+U with U in eV of Cr 2.8, polymorph S7 (state S2), seeded moments: nominal charges (some lines and columns)
Crystal: 20 atoms, lattice volume = 449.103 Å³
Starting moments: Σ|m| = 5.7 μB on 2 of 20 sites
SCF iter   1: dr2=4.14e1  M=8.000 μB ∫|m|=8.478 μB
SCF iter   2: dr2=7.18e0  M=8.000 μB ∫|m|=8.334 μB
SCF iter   9: dr2=1.46e-3  M=8.000 μB ∫|m|=8.314 μB
SCF iter  17: F=-41045.322978 eV  dr2=5.18e-6  M=8.000 μB ∫|m|=8.405 μB
SCF converged after 17 iterations
Magnetization: 8.0000 μB (95.0000 up, 87.0000 down)
Absolute magnetization: 8.4033 μB (∫|ρ↑−ρ↓|, with the PAW one-centre terms)
E sigma→0 (E₀):  -41045.322978 eV

Our DFT code, spin-polarised r²SCAN+U with U in eV of Cr 2.8, polymorph S7 (state S2), seeded moments: last state (some lines and columns)
Crystal: 20 atoms, lattice volume = 449.103 Å³
Starting moments: Σ|m| = 7.8 μB on 2 of 20 sites
SCF iter   1: dr2=5.12e1  M=8.305 μB ∫|m|=9.220 μB
SCF iter   2: dr2=1.16e1  M=8.000 μB ∫|m|=8.667 μB
SCF iter   8: dr2=7.05e-3  M=8.000 μB ∫|m|=8.426 μB
SCF iter  15: F=-41045.322986 eV  dr2=7.17e-6  M=8.000 μB ∫|m|=8.405 μB
SCF converged after 15 iterations
Magnetization: 8.0000 μB (95.0000 up, 87.0000 down)
Absolute magnetization: 8.4026 μB (∫|ρ↑−ρ↓|, with the PAW one-centre terms)
E sigma→0 (E₀):  -41045.322986 eV

Our DFT code, spin-polarised r²SCAN+U with U in eV of Cr 2.79, polymorph S11, seeded moments: free atoms (some lines and columns)
Crystal: 20 atoms, lattice volume = 446.918 Å³
Starting moments: Σ|m| = 6 μB on 2 of 20 sites
SCF iter   1: F=-40988.539676 eV  dr2=7.09e1  M=8.883 μB ∫|m|=9.443 μB
SCF iter   2: F=-41038.091988 eV  dr2=1.23e1  M=8.000 μB ∫|m|=8.739 μB
SCF iter   8: F=-41045.298125 eV  dr2=3.07e-2  M=8.000 μB ∫|m|=8.473 μB
SCF iter  14: F=-41045.314849 eV  dr2=1.30e-5  M=8.000 μB ∫|m|=8.379 μB
SCF converged after 14 iterations
Magnetization: 8.0000 μB (95.0000 up, 87.0000 down)
Absolute magnetization: 8.3771 μB (∫|ρ↑−ρ↓|, with the PAW one-centre terms)
E sigma→0 (E₀):  -41045.314849 eV

Our DFT code, spin-polarised r²SCAN+U with U in eV of Cr 2.79, polymorph S11, seeded moments: nominal charges (some lines and columns)
Crystal: 20 atoms, lattice volume = 446.918 Å³
Starting moments: Σ|m| = 5.7 μB on 2 of 20 sites
SCF iter   1: dr2=4.13e1  M=8.000 μB ∫|m|=8.472 μB
SCF iter   2: dr2=7.16e0  M=8.000 μB ∫|m|=8.322 μB
SCF iter   9: dr2=2.28e-3  M=8.000 μB ∫|m|=8.290 μB
SCF iter  17: F=-41045.314868 eV  dr2=5.85e-6  M=8.000 μB ∫|m|=8.379 μB
SCF converged after 17 iterations
Magnetization: 8.0000 μB (95.0000 up, 87.0000 down)
Absolute magnetization: 8.3773 μB (∫|ρ↑−ρ↓|, with the PAW one-centre terms)
E sigma→0 (E₀):  -41045.314868 eV

Our DFT code, spin-polarised r²SCAN+U with U in eV of Cr 2.79, polymorph S11, seeded moments: last state (some lines and columns)
Crystal: 20 atoms, lattice volume = 446.918 Å³
Starting moments: Σ|m| = 7.79 μB on 2 of 20 sites
SCF iter   1: dr2=5.24e1  M=8.382 μB ∫|m|=9.198 μB
SCF iter   2: dr2=1.19e1  M=8.000 μB ∫|m|=8.641 μB
SCF iter   8: dr2=7.24e-3  M=8.000 μB ∫|m|=8.399 μB
SCF iter  15: F=-41045.314875 eV  dr2=5.77e-6  M=8.000 μB ∫|m|=8.378 μB
SCF converged after 15 iterations
Magnetization: 8.0000 μB (95.0000 up, 87.0000 down)
Absolute magnetization: 8.3769 μB (∫|ρ↑−ρ↓|, with the PAW one-centre terms)
E sigma→0 (E₀):  -41045.314875 eV

Our DFT code, spin-polarised r²SCAN+U with U in eV of Cr 2.79, polymorph S12, seeded moments: free atoms (some lines and columns)
Crystal: 20 atoms, lattice volume = 445.925 Å³
Starting moments: Σ|m| = 6 μB on 2 of 20 sites
SCF iter   1: F=-40987.767367 eV  dr2=7.16e1  M=8.906 μB ∫|m|=9.488 μB
SCF iter   2: F=-41038.156815 eV  dr2=1.22e1  M=8.000 μB ∫|m|=8.737 μB
SCF iter   8: F=-41045.289534 eV  dr2=3.05e-2  M=8.000 μB ∫|m|=8.474 μB
SCF iter  14: F=-41045.306387 eV  dr2=1.24e-5  M=8.000 μB ∫|m|=8.379 μB
SCF converged after 14 iterations
Magnetization: 8.0000 μB (95.0000 up, 87.0000 down)
Absolute magnetization: 8.3775 μB (∫|ρ↑−ρ↓|, with the PAW one-centre terms)
E sigma→0 (E₀):  -41045.306387 eV

Our DFT code, spin-polarised r²SCAN+U with U in eV of Cr 2.79, polymorph S12, seeded moments: nominal charges (some lines and columns)
Crystal: 20 atoms, lattice volume = 445.925 Å³
Starting moments: Σ|m| = 5.7 μB on 2 of 20 sites
SCF iter   1: dr2=4.11e1  M=8.000 μB ∫|m|=8.471 μB
SCF iter   2: dr2=7.13e0  M=8.000 μB ∫|m|=8.323 μB
SCF iter   9: dr2=1.44e-3  M=8.000 μB ∫|m|=8.288 μB
SCF iter  17: F=-41045.306405 eV  dr2=4.61e-6  M=8.000 μB ∫|m|=8.379 μB
SCF converged after 17 iterations
Magnetization: 8.0000 μB (95.0000 up, 87.0000 down)
Absolute magnetization: 8.3777 μB (∫|ρ↑−ρ↓|, with the PAW one-centre terms)
E sigma→0 (E₀):  -41045.306405 eV

Our DFT code, spin-polarised r²SCAN+U with U in eV of Cr 2.79, polymorph S12, seeded moments: last state (some lines and columns)
Crystal: 20 atoms, lattice volume = 445.925 Å³
Starting moments: Σ|m| = 7.8 μB on 2 of 20 sites
SCF iter   1: dr2=5.26e1  M=8.406 μB ∫|m|=9.198 μB
SCF iter   2: dr2=1.16e1  M=8.000 μB ∫|m|=8.633 μB
SCF iter   8: dr2=7.16e-3  M=8.000 μB ∫|m|=8.399 μB
SCF iter  15: F=-41045.306409 eV  dr2=5.50e-6  M=8.000 μB ∫|m|=8.379 μB
SCF converged after 15 iterations
Magnetization: 8.0000 μB (95.0000 up, 87.0000 down)
Absolute magnetization: 8.3774 μB (∫|ρ↑−ρ↓|, with the PAW one-centre terms)
E sigma→0 (E₀):  -41045.306409 eV

Our DFT code, spin-polarised r²SCAN+U with U in eV of Cr 2.79, polymorph S13, seeded moments: free atoms (some lines and columns)
Crystal: 20 atoms, lattice volume = 450.830 Å³
Starting moments: Σ|m| = 6 μB on 2 of 20 sites
SCF iter   1: F=-41001.664215 eV  dr2=5.73e1  M=8.364 μB ∫|m|=9.245 μB
SCF iter   2: F=-41038.536411 eV  dr2=1.17e1  M=8.000 μB ∫|m|=8.743 μB
SCF iter   8: F=-41045.286253 eV  dr2=2.61e-2  M=8.000 μB ∫|m|=8.482 μB
SCF iter  14: F=-41045.299763 eV  dr2=9.73e-6  M=8.000 μB ∫|m|=8.398 μB
SCF converged after 14 iterations
Magnetization: 8.0000 μB (95.0000 up, 87.0000 down)
Absolute magnetization: 8.3950 μB (∫|ρ↑−ρ↓|, with the PAW one-centre terms)
E sigma→0 (E₀):  -41045.299763 eV

Our DFT code, spin-polarised r²SCAN+U with U in eV of Cr 2.79, polymorph S13, seeded moments: nominal charges (some lines and columns)
Crystal: 20 atoms, lattice volume = 450.830 Å³
Starting moments: Σ|m| = 5.7 μB on 2 of 20 sites
SCF iter   1: dr2=4.08e1  M=8.000 μB ∫|m|=8.456 μB
SCF iter   2: dr2=7.08e0  M=8.000 μB ∫|m|=8.332 μB
SCF iter   9: dr2=1.34e-3  M=8.000 μB ∫|m|=8.311 μB
SCF iter  17: F=-41045.299757 eV  dr2=5.06e-6  M=8.000 μB ∫|m|=8.398 μB
SCF converged after 17 iterations
Magnetization: 8.0000 μB (95.0000 up, 87.0000 down)
Absolute magnetization: 8.3954 μB (∫|ρ↑−ρ↓|, with the PAW one-centre terms)
E sigma→0 (E₀):  -41045.299757 eV

Our DFT code, spin-polarised r²SCAN+U with U in eV of Cr 2.79, polymorph S13, seeded moments: last state (some lines and columns)
Crystal: 20 atoms, lattice volume = 450.830 Å³
Starting moments: Σ|m| = 7.8 μB on 2 of 20 sites
SCF iter   1: dr2=4.51e1  M=8.022 μB ∫|m|=9.082 μB
SCF iter   2: dr2=6.82e0  M=8.000 μB ∫|m|=8.582 μB
SCF iter   8: dr2=8.76e-3  M=8.000 μB ∫|m|=8.417 μB
SCF iter  14: F=-41045.299768 eV  dr2=6.99e-6  M=8.000 μB ∫|m|=8.398 μB
SCF converged after 14 iterations
Magnetization: 8.0000 μB (95.0000 up, 87.0000 down)
Absolute magnetization: 8.3954 μB (∫|ρ↑−ρ↓|, with the PAW one-centre terms)
E sigma→0 (E₀):  -41045.299768 eV

Our DFT code, spin-polarised r²SCAN+U with U in eV of Cr 2.81, polymorph S21, seeded moments: free atoms (some lines and columns)
Crystal: 40 atoms, lattice volume = 904.380 Å³
Starting moments: Σ|m| = 12 μB on 4 of 40 sites
SCF iter   1: F=-81959.092103 eV  dr2=1.61e2  M=18.482 μB ∫|m|=18.925 μB
SCF iter   2: F=-82076.199409 eV  dr2=2.48e1  M=16.000 μB ∫|m|=17.443 μB
SCF iter   7: F=-82090.552117 eV  dr2=3.54e-2  M=16.000 μB ∫|m|=16.807 μB
SCF iter  13: F=-82090.563359 eV  dr2=2.24e-5  M=16.000 μB ∫|m|=16.808 μB
SCF converged after 13 iterations
Magnetization: 16.0000 μB (190.0000 up, 174.0000 down)
Absolute magnetization: 16.8043 μB (∫|ρ↑−ρ↓|, with the PAW one-centre terms)
E sigma→0 (E₀):  -82090.563359 eV

Our DFT code, spin-polarised r²SCAN+U with U in eV of Cr 2.81, polymorph S21, seeded moments: nominal charges (some lines and columns)
Crystal: 40 atoms, lattice volume = 904.380 Å³
Starting moments: Σ|m| = 11.4 μB on 4 of 40 sites
SCF iter   1: dr2=8.40e1  M=16.000 μB ∫|m|=16.941 μB
SCF iter   2: dr2=1.47e1  M=16.000 μB ∫|m|=16.657 μB
SCF iter   9: dr2=4.75e-3  M=16.000 μB ∫|m|=16.615 μB
SCF iter  17: F=-82090.563357 eV  dr2=1.30e-5  M=16.000 μB ∫|m|=16.808 μB
SCF converged after 17 iterations
Magnetization: 16.0000 μB (190.0000 up, 174.0000 down)
Absolute magnetization: 16.8044 μB (∫|ρ↑−ρ↓|, with the PAW one-centre terms)
E sigma→0 (E₀):  -82090.563357 eV

Our DFT code, spin-polarised r²SCAN+U with U in eV of Cr 2.81, polymorph S21, seeded moments: last state (some lines and columns)
Crystal: 40 atoms, lattice volume = 904.380 Å³
Starting moments: Σ|m| = 15.6 μB on 4 of 40 sites
SCF iter   1: dr2=1.24e2  M=17.514 μB ∫|m|=18.523 μB
SCF iter   2: dr2=2.47e1  M=16.000 μB ∫|m|=17.219 μB
SCF iter   8: dr2=1.90e-2  M=16.000 μB ∫|m|=16.850 μB
SCF iter  15: F=-82090.563375 eV  dr2=1.80e-5  M=16.000 μB ∫|m|=16.807 μB
SCF converged after 15 iterations
Magnetization: 16.0000 μB (190.0000 up, 174.0000 down)
Absolute magnetization: 16.8031 μB (∫|ρ↑−ρ↓|, with the PAW one-centre terms)
E sigma→0 (E₀):  -82090.563375 eV

Our DFT code, spin-polarised r²SCAN+U with U in eV of Cr 2.79, polymorph S4, seeded moments: free atoms (some lines and columns)
Crystal: 20 atoms, lattice volume = 449.117 Å³
Starting moments: Σ|m| = 6 μB on 2 of 20 sites
SCF iter   1: F=-41003.608220 eV  dr2=5.54e1  M=8.275 μB ∫|m|=9.206 μB
SCF iter   2: F=-41038.617075 eV  dr2=1.16e1  M=8.000 μB ∫|m|=8.743 μB
SCF iter   8: F=-41045.301424 eV  dr2=2.49e-2  M=8.000 μB ∫|m|=8.481 μB
SCF iter  14: F=-41045.314734 eV  dr2=8.81e-6  M=8.000 μB ∫|m|=8.399 μB
SCF converged after 14 iterations
Magnetization: 8.0000 μB (95.0000 up, 87.0000 down)
Absolute magnetization: 8.3968 μB (∫|ρ↑−ρ↓|, with the PAW one-centre terms)
E sigma→0 (E₀):  -41045.314734 eV

Our DFT code, spin-polarised r²SCAN+U with U in eV of Cr 2.79, polymorph S4, seeded moments: nominal charges (some lines and columns)
Crystal: 20 atoms, lattice volume = 449.117 Å³
Starting moments: Σ|m| = 5.7 μB on 2 of 20 sites
SCF iter   1: dr2=4.09e1  M=8.000 μB ∫|m|=8.457 μB
SCF iter   2: dr2=7.15e0  M=8.000 μB ∫|m|=8.334 μB
SCF iter   9: dr2=1.42e-3  M=8.000 μB ∫|m|=8.313 μB
SCF iter  17: F=-41045.314730 eV  dr2=4.81e-6  M=8.000 μB ∫|m|=8.400 μB
SCF converged after 17 iterations
Magnetization: 8.0000 μB (95.0000 up, 87.0000 down)
Absolute magnetization: 8.3973 μB (∫|ρ↑−ρ↓|, with the PAW one-centre terms)
E sigma→0 (E₀):  -41045.314730 eV

Our DFT code, spin-polarised r²SCAN+U with U in eV of Cr 2.79, polymorph S4, seeded moments: last state (some lines and columns)
Crystal: 20 atoms, lattice volume = 449.117 Å³
Starting moments: Σ|m| = 7.8 μB on 2 of 20 sites
SCF iter   1: dr2=4.49e1  M=8.005 μB ∫|m|=9.074 μB
SCF iter   2: dr2=6.92e0  M=8.000 μB ∫|m|=8.588 μB
SCF iter   8: dr2=9.08e-3  M=8.000 μB ∫|m|=8.418 μB
SCF iter  14: F=-41045.314737 eV  dr2=7.07e-6  M=8.000 μB ∫|m|=8.400 μB
SCF converged after 14 iterations
Magnetization: 8.0000 μB (95.0000 up, 87.0000 down)
Absolute magnetization: 8.3973 μB (∫|ρ↑−ρ↓|, with the PAW one-centre terms)
E sigma→0 (E₀):  -41045.314737 eV

Our DFT code, spin-polarised r²SCAN+U with U in eV of Cr 2.8, polymorph S5, seeded moments: free atoms (some lines and columns)
Crystal: 20 atoms, lattice volume = 449.354 Å³
Starting moments: Σ|m| = 6 μB on 2 of 20 sites
SCF iter   1: F=-40993.961374 eV  dr2=6.54e1  M=8.688 μB ∫|m|=9.436 μB
SCF iter   2: F=-41042.061070 eV  dr2=6.36e0  M=8.000 μB ∫|m|=8.569 μB
SCF iter   7: F=-41045.291104 eV  dr2=3.66e-2  M=8.000 μB ∫|m|=8.506 μB
SCF iter  13: F=-41045.311206 eV  dr2=1.59e-5  M=8.000 μB ∫|m|=8.402 μB
SCF converged after 13 iterations
Magnetization: 8.0000 μB (95.0000 up, 87.0000 down)
Absolute magnetization: 8.4001 μB (∫|ρ↑−ρ↓|, with the PAW one-centre terms)
E sigma→0 (E₀):  -41045.311206 eV

Our DFT code, spin-polarised r²SCAN+U with U in eV of Cr 2.8, polymorph S5, seeded moments: nominal charges (some lines and columns)
Crystal: 20 atoms, lattice volume = 449.354 Å³
Starting moments: Σ|m| = 5.7 μB on 2 of 20 sites
SCF iter   1: dr2=4.11e1  M=8.000 μB ∫|m|=8.473 μB
SCF iter   2: dr2=7.14e0  M=8.000 μB ∫|m|=8.332 μB
SCF iter   9: dr2=1.48e-3  M=8.000 μB ∫|m|=8.313 μB
SCF iter  17: F=-41045.311204 eV  dr2=5.06e-6  M=8.000 μB ∫|m|=8.403 μB
SCF converged after 17 iterations
Magnetization: 8.0000 μB (95.0000 up, 87.0000 down)
Absolute magnetization: 8.4006 μB (∫|ρ↑−ρ↓|, with the PAW one-centre terms)
E sigma→0 (E₀):  -41045.311204 eV

Our DFT code, spin-polarised r²SCAN+U with U in eV of Cr 2.8, polymorph S5, seeded moments: last state (some lines and columns)
Crystal: 20 atoms, lattice volume = 449.354 Å³
Starting moments: Σ|m| = 7.8 μB on 2 of 20 sites
SCF iter   1: dr2=4.97e1  M=8.280 μB ∫|m|=9.165 μB
SCF iter   2: dr2=1.19e1  M=8.000 μB ∫|m|=8.676 μB
SCF iter   8: dr2=6.73e-3  M=8.000 μB ∫|m|=8.423 μB
SCF iter  15: F=-41045.311211 eV  dr2=6.61e-6  M=8.000 μB ∫|m|=8.402 μB
SCF converged after 15 iterations
Magnetization: 8.0000 μB (95.0000 up, 87.0000 down)
Absolute magnetization: 8.4000 μB (∫|ρ↑−ρ↓|, with the PAW one-centre terms)
E sigma→0 (E₀):  -41045.311211 eV

Our DFT code, spin-polarised r²SCAN+U with U in eV of Cr 2.79, polymorph S6, seeded moments: free atoms (some lines and columns)
Crystal: 20 atoms, lattice volume = 448.617 Å³
Starting moments: Σ|m| = 6 μB on 2 of 20 sites
SCF iter   1: F=-41002.702160 eV  dr2=5.62e1  M=8.366 μB ∫|m|=9.178 μB
SCF iter   2: F=-41038.328200 eV  dr2=1.20e1  M=8.000 μB ∫|m|=8.746 μB
SCF iter   8: F=-41045.280884 eV  dr2=2.70e-2  M=8.000 μB ∫|m|=8.479 μB
SCF iter  14: F=-41045.294656 eV  dr2=9.11e-6  M=8.000 μB ∫|m|=8.396 μB
SCF converged after 14 iterations
Magnetization: 8.0000 μB (95.0000 up, 87.0000 down)
Absolute magnetization: 8.3938 μB (∫|ρ↑−ρ↓|, with the PAW one-centre terms)
E sigma→0 (E₀):  -41045.294656 eV

Our DFT code, spin-polarised r²SCAN+U with U in eV of Cr 2.79, polymorph S6, seeded moments: nominal charges (some lines and columns)
Crystal: 20 atoms, lattice volume = 448.617 Å³
Starting moments: Σ|m| = 5.7 μB on 2 of 20 sites
SCF iter   1: dr2=4.08e1  M=8.000 μB ∫|m|=8.451 μB
SCF iter   2: dr2=7.15e0  M=8.000 μB ∫|m|=8.330 μB
SCF iter   9: dr2=1.42e-3  M=8.000 μB ∫|m|=8.310 μB
SCF iter  17: F=-41045.294651 eV  dr2=4.90e-6  M=8.000 μB ∫|m|=8.397 μB
SCF converged after 17 iterations
Magnetization: 8.0000 μB (95.0000 up, 87.0000 down)
Absolute magnetization: 8.3943 μB (∫|ρ↑−ρ↓|, with the PAW one-centre terms)
E sigma→0 (E₀):  -41045.294651 eV

Our DFT code, spin-polarised r²SCAN+U with U in eV of Cr 2.79, polymorph S6, seeded moments: last state (some lines and columns)
Crystal: 20 atoms, lattice volume = 448.617 Å³
Starting moments: Σ|m| = 7.8 μB on 2 of 20 sites
SCF iter   1: dr2=4.46e1  M=8.007 μB ∫|m|=9.056 μB
SCF iter   2: dr2=6.92e0  M=8.000 μB ∫|m|=8.584 μB
SCF iter   8: dr2=9.09e-3  M=8.000 μB ∫|m|=8.415 μB
SCF iter  14: F=-41045.294659 eV  dr2=7.17e-6  M=8.000 μB ∫|m|=8.397 μB
SCF converged after 14 iterations
Magnetization: 8.0000 μB (95.0000 up, 87.0000 down)
Absolute magnetization: 8.3944 μB (∫|ρ↑−ρ↓|, with the PAW one-centre terms)
E sigma→0 (E₀):  -41045.294659 eV
